# Phonons of S3 in DFT: PtPb3Cl10

Calculated with VASP (r²SCAN+rVV10) and phonopy.

## The displacements

| Run | Atom | Displacement (Å) | Energy above the undisplaced cell (meV) | Restoring force over displacement (eV/Å²) | Electronic steps |
| --- | --- | --- | --- | --- | --- |
| 1 | Cl 1 | −0.0111 −0.0166 −0.0000 | 0.99 | 4.021 | 10 |
| 2 | Cl 1 | −0.0122 0.0159 −0.0000 | 0.17 | 1.220 | 10 |
| 3 | Cl 1 | 0.0022 0.0055 −0.0191 | 0.96 | 4.810 | 10 |
| 4 | Cl 5 | −0.0111 −0.0166 −0.0000 | 0.91 | 4.719 | 10 |
| 5 | Cl 5 | −0.0122 0.0159 −0.0000 | 1.43 | 6.617 | 10 |
| 6 | Cl 5 | 0.0022 0.0055 −0.0191 | 0.97 | 5.195 | 10 |
| 7 | Cl 7 | −0.0111 −0.0166 −0.0000 | 0.69 | 2.565 | 10 |
| 8 | Cl 7 | −0.0122 0.0159 −0.0000 | 1.12 | 5.668 | 10 |
| 9 | Cl 7 | 0.0022 0.0055 −0.0191 | 0.17 | 1.943 | 10 |
| 10 | Cl 9 | −0.0111 −0.0166 −0.0000 | 0.24 | 2.489 | 10 |
| 11 | Cl 9 | −0.0122 0.0159 −0.0000 | 0.74 | 3.883 | 10 |
| 12 | Cl 9 | 0.0022 0.0055 −0.0191 | 1.79 | 8.352 | 10 |
| 13 | Cl 15 | −0.0111 −0.0166 −0.0000 | 1.97 | 9.859 | 10 |
| 14 | Cl 15 | −0.0122 0.0159 −0.0000 | 1.23 | 7.057 | 10 |
| 15 | Cl 15 | 0.0022 0.0055 −0.0191 | 0.85 | 4.387 | 10 |
| 16 | Cl 21 | −0.0111 −0.0166 −0.0000 | 1.16 | 5.394 | 10 |
| 17 | Cl 21 | −0.0122 0.0159 −0.0000 | 0.35 | 1.291 | 10 |
| 18 | Cl 21 | 0.0022 0.0055 −0.0191 | 0.59 | 3.471 | 10 |
| 19 | Cl 25 | −0.0111 −0.0166 −0.0000 | 0.88 | 3.757 | 10 |
| 20 | Cl 25 | −0.0122 0.0159 −0.0000 | 1.36 | 6.933 | 10 |
| 21 | Cl 25 | 0.0022 0.0055 −0.0191 | 1.06 | 5.264 | 10 |
| 22 | Cl 27 | −0.0111 −0.0166 −0.0000 | 0.21 | 1.574 | 10 |
| 23 | Cl 27 | −0.0122 0.0159 −0.0000 | 0.88 | 4.857 | 10 |
| 24 | Cl 27 | 0.0022 0.0055 −0.0191 | 0.14 | 1.852 | 10 |
| 25 | Cl 29 | −0.0111 −0.0166 −0.0000 | 1.13 | 5.672 | 10 |
| 26 | Cl 29 | −0.0122 0.0159 −0.0000 | 1.92 | 8.629 | 10 |
| 27 | Cl 29 | 0.0022 0.0055 −0.0191 | 2.07 | 9.164 | 10 |
| 28 | Cl 31 | −0.0111 −0.0166 −0.0000 | 1.89 | 8.284 | 10 |
| 29 | Cl 31 | −0.0122 0.0159 −0.0000 | 0.47 | 2.537 | 10 |
| 30 | Cl 31 | 0.0022 0.0055 −0.0191 | 0.65 | 3.751 | 10 |
| 31 | Pt 41 | −0.0111 −0.0166 −0.0000 | 5.30 | 26.503 | 10 |
| 32 | Pt 41 | −0.0122 0.0159 −0.0000 | 5.40 | 27.007 | 10 |
| 33 | Pt 41 | 0.0022 0.0055 −0.0191 | 5.28 | 26.391 | 10 |
| 34 | Pt 43 | −0.0111 −0.0166 −0.0000 | 5.30 | 26.513 | 10 |
| 35 | Pt 43 | −0.0122 0.0159 −0.0000 | 5.34 | 26.713 | 10 |
| 36 | Pt 43 | 0.0022 0.0055 −0.0191 | 5.67 | 28.356 | 10 |
| 37 | Pb 45 | −0.0111 −0.0166 −0.0000 | 0.83 | 4.043 | 10 |
| 38 | Pb 45 | −0.0122 0.0159 −0.0000 | 0.51 | 2.907 | 10 |
| 39 | Pb 45 | 0.0022 0.0055 −0.0191 | 0.86 | 5.382 | 10 |
| 40 | Pb 49 | −0.0111 −0.0166 −0.0000 | 0.96 | 3.881 | 10 |
| 41 | Pb 49 | −0.0122 0.0159 −0.0000 | 0.56 | 3.532 | 10 |
| 42 | Pb 49 | 0.0022 0.0055 −0.0191 | 0.51 | 4.004 | 10 |
| 43 | Pb 51 | −0.0111 −0.0166 −0.0000 | 1.18 | 5.525 | 10 |
| 44 | Pb 51 | −0.0122 0.0159 −0.0000 | 1.02 | 5.277 | 10 |
| 45 | Pb 51 | 0.0022 0.0055 −0.0191 | 0.73 | 3.677 | 10 |
| 46 | Cl 1 | 0.0111 0.0166 0.0000 | 0.59 | 3.850 | 10 |
| 47 | Cl 1 | 0.0122 −0.0159 0.0000 | 0.33 | 1.279 | 10 |
| 48 | Cl 1 | −0.0022 −0.0055 0.0191 | 0.96 | 4.807 | 10 |
| 49 | Cl 5 | 0.0111 0.0166 0.0000 | 0.99 | 4.775 | 10 |
| 50 | Cl 5 | 0.0122 −0.0159 0.0000 | 1.27 | 6.858 | 10 |
| 51 | Cl 5 | −0.0022 −0.0055 0.0191 | 1.08 | 5.046 | 10 |
| 52 | Cl 7 | 0.0111 0.0166 0.0000 | 0.33 | 2.525 | 10 |
| 53 | Cl 7 | 0.0122 −0.0159 0.0000 | 1.07 | 5.294 | 10 |
| 54 | Cl 7 | −0.0022 −0.0055 0.0191 | 0.60 | 1.859 | 10 |
| 55 | Cl 9 | 0.0111 0.0166 0.0000 | 0.76 | 2.512 | 10 |
| 56 | Cl 9 | 0.0122 −0.0159 0.0000 | 0.82 | 3.893 | 10 |
| 57 | Cl 9 | −0.0022 −0.0055 0.0191 | 1.45 | 7.825 | 10 |
| 58 | Cl 15 | 0.0111 0.0166 0.0000 | 2.14 | 10.728 | 10 |
| 59 | Cl 15 | 0.0122 −0.0159 0.0000 | 1.53 | 6.730 | 10 |
| 60 | Cl 15 | −0.0022 −0.0055 0.0191 | 0.90 | 4.343 | 10 |
| 61 | Cl 21 | 0.0111 0.0166 0.0000 | 1.02 | 5.465 | 10 |
| 62 | Cl 21 | 0.0122 −0.0159 0.0000 | 0.17 | 1.336 | 10 |
| 63 | Cl 21 | −0.0022 −0.0055 0.0191 | 0.79 | 3.460 | 10 |
| 64 | Cl 25 | 0.0111 0.0166 0.0000 | 0.63 | 3.782 | 10 |
| 65 | Cl 25 | 0.0122 −0.0159 0.0000 | 1.46 | 7.167 | 10 |
| 66 | Cl 25 | −0.0022 −0.0055 0.0191 | 1.02 | 5.162 | 10 |
| 67 | Cl 27 | 0.0111 0.0166 0.0000 | 0.42 | 1.551 | 10 |
| 68 | Cl 27 | 0.0122 −0.0159 0.0000 | 1.05 | 4.806 | 10 |
| 69 | Cl 27 | −0.0022 −0.0055 0.0191 | 0.59 | 1.807 | 10 |
| 70 | Cl 29 | 0.0111 0.0166 0.0000 | 1.11 | 5.522 | 10 |
| 71 | Cl 29 | 0.0122 −0.0159 0.0000 | 1.59 | 8.953 | 10 |
| 72 | Cl 29 | −0.0022 −0.0055 0.0191 | 1.69 | 9.665 | 10 |
| 73 | Cl 31 | 0.0111 0.0166 0.0000 | 1.53 | 8.799 | 10 |
| 74 | Cl 31 | 0.0122 −0.0159 0.0000 | 0.55 | 2.547 | 10 |
| 75 | Cl 31 | −0.0022 −0.0055 0.0191 | 0.86 | 3.803 | 10 |
| 76 | Pb 45 | 0.0111 0.0166 0.0000 | 0.75 | 3.861 | 10 |
| 77 | Pb 45 | 0.0122 −0.0159 0.0000 | 0.68 | 3.050 | 10 |
| 78 | Pb 45 | −0.0022 −0.0055 0.0191 | 1.33 | 5.585 | 10 |
| 79 | Pb 49 | 0.0111 0.0166 0.0000 | 0.56 | 3.696 | 10 |
| 80 | Pb 49 | 0.0122 −0.0159 0.0000 | 0.88 | 3.641 | 10 |
| 81 | Pb 49 | −0.0022 −0.0055 0.0191 | 1.08 | 3.958 | 10 |
| 82 | Pb 51 | 0.0111 0.0166 0.0000 | 0.98 | 5.286 | 10 |
| 83 | Pb 51 | 0.0122 −0.0159 0.0000 | 1.17 | 5.697 | 10 |
| 84 | Pb 51 | −0.0022 −0.0055 0.0191 | 0.78 | 3.895 | 10 |
| 85 | Pt 41 | 0.0111 0.0166 0.0000 | 5.30 | 26.502 | 10 |
| 86 | Pt 41 | 0.0122 −0.0159 0.0000 | 5.40 | 27.006 | 10 |
| 87 | Pt 41 | −0.0022 −0.0055 0.0191 | 5.28 | 26.391 | 10 |
| 88 | Pt 43 | 0.0111 0.0166 0.0000 | 5.30 | 26.515 | 10 |
| 89 | Pt 43 | 0.0122 −0.0159 0.0000 | 5.34 | 26.714 | 10 |
| 90 | Pt 43 | −0.0022 −0.0055 0.0191 | 5.67 | 28.354 | 10 |

## The run that the report quotes

```
DAV:   4    -0.116533620488E+04   -0.23298E-02   -0.14811E-02  7875   0.384E-01    0.983E-01
DAV:   5    -0.116533703298E+04   -0.82810E-03   -0.37970E-03  7950   0.224E-01    0.388E-01
DAV:   6    -0.116533699412E+04    0.38857E-04   -0.91418E-04  7605   0.116E-01    0.256E-01
DAV:   7    -0.116533702270E+04   -0.28581E-04   -0.16120E-04  8430   0.268E-02    0.178E-01
DAV:   8    -0.116533703387E+04   -0.11164E-04   -0.18020E-05  7245   0.138E-02    0.575E-02
DAV:   9    -0.116533702714E+04    0.67251E-05   -0.59223E-06  4575   0.106E-02    0.109E-02
DAV:  10    -0.116533702712E+04    0.21711E-07   -0.21122E-06  3240   0.635E-03
   1 F= -.11653370E+04 E0= -.11653370E+04  d E =-.435851E-41
```

```
  FREE ENERGIE OF THE ION-ELECTRON SYSTEM (eV)
  ---------------------------------------------------
  free  energy   TOTEN  =     -1165.33702712 eV

  energy  without entropy=    -1165.33702712  energy(sigma->0) =    -1165.33702712
 POSITION                                       TOTAL-FORCE (eV/Angst)
 -----------------------------------------------------------------------------------
     -1.63060     -0.16882     -2.78187         0.005431      0.010305      0.004857
     -8.12899     -0.15754     -2.78964         0.009149      0.006011      0.005829
     -9.82658      3.97573    -10.29652        -0.001229     -0.011792      0.000457
     -3.32819      3.96445    -10.28875        -0.005036     -0.007360     -0.000604
     -7.71366      2.32594     -5.39586         0.001362     -0.004113     -0.003314
     -1.21526      2.31466     -5.38809         0.002359     -0.002729     -0.002724
     -0.19581      3.30733    -12.14028         0.007045      0.003228     -0.011449
     -6.69421      3.31861    -12.14805         0.008284      0.003365     -0.010345
    -11.10394      1.77901     -4.49775        -0.012136     -0.006330      0.005157
     -4.60554      1.76773     -4.48998        -0.011577     -0.007143      0.004915
     -0.35324      2.02790     -8.58064         0.012453      0.006940     -0.003399
     -6.85164      2.03918     -8.58842         0.011804      0.007780     -0.003110
     -3.74352      1.48097     -7.68253        -0.001056      0.005167      0.004952
    -10.24192      1.49225     -7.69031        -0.002024      0.003803      0.004333
     -6.60311      8.66629     -6.48184        -0.008892      0.003613     -0.000764
     -6.15789     -0.38737     -6.47662        -0.010254      0.003943      0.002296
     -4.85407     -4.85938     -6.59655         0.007257     -0.002734      0.004483
     -5.29929      4.19428     -6.60178         0.008583     -0.003022      0.001360
    -11.26137      0.49958     -0.93811        -0.007458     -0.007063      0.006592
     -4.76297      0.48830     -0.93034        -0.008731     -0.007103      0.005533
     -6.96326      5.90352     -9.20908         0.007884     -0.000276     -0.004485
     -6.51804     -3.15013     -9.20386         0.005781     -0.002567     -0.004324
     -4.49392     -2.09662     -3.86931        -0.009165     -0.001534      0.004422
     -4.93914      6.95704     -3.87453        -0.007166      0.000772      0.004336
     -7.17257      8.75341    -11.93238         0.002976      0.005596      0.001289
     -6.72735     -0.30025    -11.92716         0.063595      0.004105     -0.067349
     -8.31212      5.86367     -5.09817        -0.008837     -0.000687     -0.012125
     -7.86689     -3.18999     -5.09295        -0.006608     -0.002684     -0.010781
     -7.16373      6.27382     -1.48610         0.007994     -0.004654      0.010572
     -6.71851     -2.77984     -1.48087        -0.011304      0.102669     -0.105553
     -7.83362      3.06359     -1.44644         0.003823      0.007214     -0.003496
     -7.38840     -5.99007     -1.44122        -0.008223     -0.009535     -0.074794
     -4.28461     -4.94650     -1.14602         0.062421     -0.008097     -0.075360
     -4.72983      4.10716     -1.15124        -0.003155     -0.005434     -0.004575
     -4.29345     -2.46691    -11.59230        -0.024493      0.101716     -0.118540
     -4.73867      6.58675    -11.59752        -0.008315      0.005320     -0.011007
     -3.62356      0.74332    -11.63196        -0.019854     -0.022654     -0.068811
     -4.06878      9.79698    -11.63718        -0.009129     -0.007659      0.001473
     -3.14506     -2.05676     -7.98022         0.011017     -0.000213      0.015604
     -3.59029      6.99690     -7.98544         0.008738      0.001784      0.014176
      0.76981      1.89218     -6.53143        -0.000089     -0.000877     -0.001927
     -5.72859      1.90345     -6.53920        -0.000154     -0.000886     -0.001876
     -6.27354     -4.51002     -0.02425        -0.060378     -0.164233      0.539508
     -6.72101      4.53811     -0.01038         0.000794      0.001093      0.003549
     -2.60526     -0.64639     -5.24061        -0.002155      0.004269     -0.016794
     -9.10366     -0.63511     -5.24838        -0.002523      0.004534     -0.016702
     -8.85192      4.45330     -7.83779         0.001855     -0.003739      0.009093
     -2.35352      4.44202     -7.83002         0.002300     -0.003926      0.009068
     -5.15832     -0.73200     -9.34885         0.001935      0.009925     -0.038363
     -5.60354      8.32165     -9.35407         0.000689      0.011919     -0.012361
     -8.26327      5.48431    -12.01441        -0.005164      0.008043      0.007301
     -1.76487      5.47303    -12.00664         0.005744      0.010551      0.007616
     -3.19391     -1.67740     -1.06398         0.002010     -0.002450      0.005375
     -9.69231     -1.66612     -1.07175        -0.008716     -0.004826      0.005032
     -6.29886      4.53891     -3.72954        -0.000377     -0.012769      0.011097
     -5.85364     -4.51474     -3.72432         0.000915     -0.014573     -0.015342
 -----------------------------------------------------------------------------------
    total drift:                               -0.000054      0.000005      0.000462
```

## Frequencies at the wave vectors that the supercell holds, in THz

(0.500, 0.500, 0.000): 0.78 0.78 0.83 0.87 0.89 1.01 1.02 1.07 1.14 1.24 1.26 1.37 1.41 1.46 1.55 1.62 1.70 1.70 1.77 1.79 1.83 1.83 2.03 2.07 2.15 2.21 2.26 2.33 2.40 2.49 2.82 2.88 2.97 3.06 3.15 3.19 3.38 3.45 3.51 3.60 3.95 4.05 4.27 4.31 4.65 4.71 4.77 4.82 4.89 4.97 5.01 5.11 5.13 5.25 5.29 5.34 5.42 5.48 5.64 5.67 5.73 5.84 5.94 6.06 6.15 6.21 6.65 6.77 6.79 6.82 7.13 7.26 9.20 9.22 9.35 9.41 9.59 9.60 9.71 9.74 9.81 9.96 10.09 10.25
